# The vibrations under pressure: Fe3Si4Se12F, polymorph S4

The nominal charges in Fe3Si4Se12F are Fe +3, Si +4, Se -2 and F -1.

These results rest on the zone-centre vibrations of S4, and so belong to the somewhat changed structure that it reached when it was relaxed for them.

Settings, polymorph S4 of Fe3Si4Se12F
Our DFT code, 500 eV, 0 K, no spin–orbit coupling; structure and forces: r²SCAN+rVV10 with a Hubbard U of 4.96 eV on Fe
U of 4.96 eV on Fe: the same as in the magnetic calculations, where it is calculated by linear response
occupations: Gaussian smearing of 0.05 eV; no gap in r²SCAN+rVV10+U on the 10×6×2 k-mesh
collinear spins, 4.0 μB in the cell: opposed moments (2 Fe up, 1 Fe down); started from the lowest order of the magnetic calculations and ended in another
error bars cover: half the difference between squeezing and stretching; never the functional's error or temperature
not calculated: wave vectors other than Γ, pressures beyond these cells'

Modes at Γ under pressure, polymorph S4 of Fe3Si4Se12F: those with the least and the greatest Grüneisen parameter, and the one of highest frequency (one mode can be several of these)
cm⁻¹   symmetry  cm⁻¹ per GPa    Grüneisen
29.5   A′        7.91 ± 0.05     4.97
89.2   A′        -10.65 ± 10.67  -2.21
874.3  A′        -0.28 ± 0.27    -0.01
bulk modulus from these cells: 18.5 GPa
modes that soften by more than their error bar: 8 of 57

Wall time and hardware
Our DFT code, r²SCAN+rVV10+U with spin, the stress and forces of a strained cell: 20 atoms (Cm at rest), 11×7×2 k-points, 500 eV, 80 s (median of 12 runs) on one NVIDIA H100 GPU
Our DFT code, r²SCAN+rVV10+U with spin, the forces in the squeezed cell: 20 atoms (Cm at rest), 10×6×2 k-points, 500 eV, 10 s (median of 81 runs) on one NVIDIA H100 GPU
Our DFT code, r²SCAN+rVV10+U with spin, the forces in the stretched cell: 20 atoms (Cm at rest), 10×6×2 k-points, 500 eV, 11 s (median of 81 runs) on one NVIDIA H100 GPU
